# Tests for magnetic moments: Mg5Zn8Sn5O4F28

The nominal charges in Mg5Zn8Sn5O4F28 are Mg +2, Zn +2, Sn +2, O -2 and F -1.

Our DFT code, spin-polarised r²SCAN, polymorph F2 (state F2-1), seeded moments: parallel (some lines and columns)
Crystal: 50 atoms, lattice volume = 634.594 Å³
Starting moments: Σ|m| = 50 μB on 50 of 50 sites
SCF iter   1: F=-91338.155652 eV  dr2=1.38e2  M=0.000 μB ∫|m|=7.056 μB
SCF iter   2: F=-91408.316141 eV  dr2=3.09e1  M=0.000 μB ∫|m|=4.933 μB
SCF iter  10: F=-91421.304298 eV  dr2=5.87e-5  M=0.000 μB ∫|m|=0.104 μB
SCF iter  18: F=-91421.304640 eV  dr2=1.15e-9  M=0.000 μB ∫|m|=0.000 μB
SCF converged after 18 iterations
Magnetization: 0.0000 μB (218.0000 up, 218.0000 down)
Absolute magnetization: 0.0001 μB (∫|ρ↑−ρ↓|, with the PAW one-centre terms)
E sigma→0 (E₀):  -91421.304640 eV

Our DFT code, spin-polarised r²SCAN, polymorph F2 (state F2-1), seeded moments: opposed 1 (some lines and columns)
Crystal: 50 atoms, lattice volume = 634.594 Å³
Starting moments: Σ|m| = 50 μB on 50 of 50 sites
SCF iter   1: F=-91335.775503 eV  dr2=1.40e2  M=0.000 μB ∫|m|=7.802 μB
SCF iter   2: F=-91407.888097 eV  dr2=3.07e1  M=0.000 μB ∫|m|=5.694 μB
SCF iter  10: F=-91421.304163 eV  dr2=7.10e-5  M=0.000 μB ∫|m|=0.118 μB
SCF iter  19: F=-91421.304640 eV  dr2=5.49e-11  M=0.000 μB ∫|m|=0.000 μB
SCF converged after 19 iterations
Magnetization: 0.0000 μB (218.0000 up, 218.0000 down)
Absolute magnetization: 0.0001 μB (∫|ρ↑−ρ↓|, with the PAW one-centre terms)
E sigma→0 (E₀):  -91421.304640 eV

Our DFT code, spin-polarised r²SCAN, polymorph F2 (state F2-1), seeded moments: opposed 2 (some lines and columns)
Crystal: 50 atoms, lattice volume = 634.594 Å³
Starting moments: Σ|m| = 50 μB on 50 of 50 sites
SCF iter   1: F=-91335.534534 eV  dr2=1.40e2  M=0.000 μB ∫|m|=7.594 μB
SCF iter   2: F=-91407.953175 eV  dr2=3.07e1  M=0.000 μB ∫|m|=5.499 μB
SCF iter  10: F=-91421.304167 eV  dr2=6.97e-5  M=0.000 μB ∫|m|=0.118 μB
SCF iter  19: F=-91421.304640 eV  dr2=6.09e-11  M=0.000 μB ∫|m|=0.000 μB
SCF converged after 19 iterations
Magnetization: 0.0000 μB (218.0000 up, 218.0000 down)
Absolute magnetization: 0.0001 μB (∫|ρ↑−ρ↓|, with the PAW one-centre terms)
E sigma→0 (E₀):  -91421.304640 eV

Our DFT code, spin-polarised r²SCAN, polymorph F3 (state F3-1), seeded moments: parallel (some lines and columns)
Crystal: 50 atoms, lattice volume = 626.105 Å³
Starting moments: Σ|m| = 50 μB on 50 of 50 sites
SCF iter   1: F=-91340.855008 eV  dr2=1.34e2  M=0.000 μB ∫|m|=7.041 μB
SCF iter   2: F=-91408.645950 eV  dr2=3.01e1  M=0.000 μB ∫|m|=4.927 μB
SCF iter  10: F=-91421.167396 eV  dr2=6.02e-5  M=0.000 μB ∫|m|=0.112 μB
SCF iter  18: F=-91421.167794 eV  dr2=1.29e-9  M=0.000 μB ∫|m|=0.000 μB
SCF converged after 18 iterations
Magnetization: 0.0000 μB (218.0000 up, 218.0000 down)
Absolute magnetization: 0.0001 μB (∫|ρ↑−ρ↓|, with the PAW one-centre terms)
E sigma→0 (E₀):  -91421.167794 eV

Our DFT code, spin-polarised r²SCAN, polymorph F3 (state F3-1), seeded moments: opposed 1 (some lines and columns)
Crystal: 50 atoms, lattice volume = 626.105 Å³
Starting moments: Σ|m| = 50 μB on 50 of 50 sites
SCF iter   1: F=-91337.964666 eV  dr2=1.36e2  M=0.000 μB ∫|m|=7.798 μB
SCF iter   2: F=-91408.192234 eV  dr2=2.99e1  M=0.000 μB ∫|m|=5.674 μB
SCF iter  10: F=-91421.167250 eV  dr2=8.77e-5  M=0.000 μB ∫|m|=0.123 μB
SCF iter  19: F=-91421.167794 eV  dr2=9.01e-11  M=0.000 μB ∫|m|=0.000 μB
SCF converged after 19 iterations
Magnetization: 0.0000 μB (218.0000 up, 218.0000 down)
Absolute magnetization: 0.0001 μB (∫|ρ↑−ρ↓|, with the PAW one-centre terms)
E sigma→0 (E₀):  -91421.167794 eV

Our DFT code, spin-polarised r²SCAN, polymorph F3 (state F3-1), seeded moments: opposed 2 (some lines and columns)
Crystal: 50 atoms, lattice volume = 626.105 Å³
Starting moments: Σ|m| = 50 μB on 50 of 50 sites
SCF iter   1: F=-91338.482760 eV  dr2=1.35e2  M=0.000 μB ∫|m|=7.629 μB
SCF iter   2: F=-91408.265339 eV  dr2=2.99e1  M=0.000 μB ∫|m|=5.577 μB
SCF iter  10: F=-91421.167252 eV  dr2=9.15e-5  M=0.000 μB ∫|m|=0.121 μB
SCF iter  19: F=-91421.167794 eV  dr2=9.88e-11  M=0.000 μB ∫|m|=0.000 μB
SCF converged after 19 iterations
Magnetization: 0.0000 μB (218.0000 up, 218.0000 down)
Absolute magnetization: 0.0001 μB (∫|ρ↑−ρ↓|, with the PAW one-centre terms)
E sigma→0 (E₀):  -91421.167794 eV

Our DFT code, spin-polarised r²SCAN, polymorph S10, seeded moments: parallel (some lines and columns)
Crystal: 50 atoms, lattice volume = 625.159 Å³
Starting moments: Σ|m| = 50 μB on 50 of 50 sites
SCF iter   1: F=-91340.742858 eV  dr2=1.34e2  M=0.000 μB ∫|m|=7.052 μB
SCF iter   2: F=-91408.602591 eV  dr2=3.00e1  M=0.000 μB ∫|m|=4.938 μB
SCF iter  10: F=-91421.076008 eV  dr2=5.57e-5  M=0.000 μB ∫|m|=0.112 μB
SCF iter  18: F=-91421.076402 eV  dr2=1.28e-9  M=0.000 μB ∫|m|=0.000 μB
SCF converged after 18 iterations
Magnetization: 0.0000 μB (218.0000 up, 218.0000 down)
Absolute magnetization: 0.0001 μB (∫|ρ↑−ρ↓|, with the PAW one-centre terms)
E sigma→0 (E₀):  -91421.076402 eV

Our DFT code, spin-polarised r²SCAN, polymorph S10, seeded moments: opposed 1 (some lines and columns)
Crystal: 50 atoms, lattice volume = 625.159 Å³
Starting moments: Σ|m| = 50 μB on 50 of 50 sites
SCF iter   1: F=-91337.932765 eV  dr2=1.35e2  M=0.000 μB ∫|m|=7.755 μB
SCF iter   2: F=-91408.147208 eV  dr2=2.98e1  M=0.000 μB ∫|m|=5.653 μB
SCF iter  10: F=-91421.075868 eV  dr2=8.10e-5  M=0.000 μB ∫|m|=0.123 μB
SCF iter  19: F=-91421.076402 eV  dr2=7.94e-11  M=0.000 μB ∫|m|=0.000 μB
SCF converged after 19 iterations
Magnetization: 0.0000 μB (218.0000 up, 218.0000 down)
Absolute magnetization: 0.0001 μB (∫|ρ↑−ρ↓|, with the PAW one-centre terms)
E sigma→0 (E₀):  -91421.076402 eV

Our DFT code, spin-polarised r²SCAN, polymorph S10, seeded moments: opposed 2 (some lines and columns)
Crystal: 50 atoms, lattice volume = 625.159 Å³
Starting moments: Σ|m| = 50 μB on 50 of 50 sites
SCF iter   1: F=-91338.184953 eV  dr2=1.35e2  M=0.000 μB ∫|m|=7.529 μB
SCF iter   2: F=-91408.215375 eV  dr2=2.98e1  M=0.000 μB ∫|m|=5.517 μB
SCF iter  10: F=-91421.075832 eV  dr2=8.62e-5  M=0.000 μB ∫|m|=0.126 μB
SCF iter  19: F=-91421.076402 eV  dr2=7.61e-11  M=0.000 μB ∫|m|=0.000 μB
SCF converged after 19 iterations
Magnetization: 0.0000 μB (218.0000 up, 218.0000 down)
Absolute magnetization: 0.0001 μB (∫|ρ↑−ρ↓|, with the PAW one-centre terms)
E sigma→0 (E₀):  -91421.076402 eV

Our DFT code, spin-polarised r²SCAN, polymorph S5, seeded moments: parallel (some lines and columns)
Crystal: 50 atoms, lattice volume = 626.745 Å³
Starting moments: Σ|m| = 50 μB on 50 of 50 sites
SCF iter   1: F=-91340.355948 eV  dr2=1.34e2  M=0.000 μB ∫|m|=7.048 μB
SCF iter   2: F=-91408.590926 eV  dr2=3.01e1  M=0.000 μB ∫|m|=4.934 μB
SCF iter  10: F=-91421.132814 eV  dr2=5.72e-5  M=0.000 μB ∫|m|=0.113 μB
SCF iter  19: F=-91421.133213 eV  dr2=1.11e-10  M=0.000 μB ∫|m|=0.000 μB
SCF converged after 19 iterations
Magnetization: 0.0000 μB (218.0000 up, 218.0000 down)
Absolute magnetization: 0.0000 μB (∫|ρ↑−ρ↓|, with the PAW one-centre terms)
E sigma→0 (E₀):  -91421.133213 eV

Our DFT code, spin-polarised r²SCAN, polymorph S5, seeded moments: opposed 1 (some lines and columns)
Crystal: 50 atoms, lattice volume = 626.745 Å³
Starting moments: Σ|m| = 50 μB on 50 of 50 sites
SCF iter   1: F=-91337.548406 eV  dr2=1.36e2  M=0.000 μB ∫|m|=7.755 μB
SCF iter   2: F=-91408.138547 eV  dr2=3.00e1  M=0.000 μB ∫|m|=5.649 μB
SCF iter  10: F=-91421.132661 eV  dr2=8.11e-5  M=0.000 μB ∫|m|=0.125 μB
SCF iter  19: F=-91421.133213 eV  dr2=8.71e-11  M=0.000 μB ∫|m|=0.000 μB
SCF converged after 19 iterations
Magnetization: 0.0000 μB (218.0000 up, 218.0000 down)
Absolute magnetization: 0.0001 μB (∫|ρ↑−ρ↓|, with the PAW one-centre terms)
E sigma→0 (E₀):  -91421.133213 eV

Our DFT code, spin-polarised r²SCAN, polymorph S5, seeded moments: opposed 2 (some lines and columns)
Crystal: 50 atoms, lattice volume = 626.745 Å³
Starting moments: Σ|m| = 50 μB on 50 of 50 sites
SCF iter   1: F=-91337.915204 eV  dr2=1.36e2  M=0.000 μB ∫|m|=7.494 μB
SCF iter   2: F=-91408.194255 eV  dr2=3.00e1  M=0.000 μB ∫|m|=5.515 μB
SCF iter  10: F=-91421.132680 eV  dr2=8.56e-5  M=0.000 μB ∫|m|=0.121 μB
SCF iter  19: F=-91421.133213 eV  dr2=9.75e-11  M=0.000 μB ∫|m|=0.000 μB
SCF converged after 19 iterations
Magnetization: 0.0000 μB (218.0000 up, 218.0000 down)
Absolute magnetization: 0.0001 μB (∫|ρ↑−ρ↓|, with the PAW one-centre terms)
E sigma→0 (E₀):  -91421.133213 eV

Our DFT code, spin-polarised r²SCAN, polymorph S6, seeded moments: parallel (some lines and columns)
Crystal: 50 atoms, lattice volume = 634.146 Å³
Starting moments: Σ|m| = 50 μB on 50 of 50 sites
SCF iter   1: F=-91338.275686 eV  dr2=1.38e2  M=0.000 μB ∫|m|=7.049 μB
SCF iter   2: F=-91407.985927 eV  dr2=3.13e1  M=0.000 μB ∫|m|=4.933 μB
SCF iter  10: F=-91421.211064 eV  dr2=6.42e-5  M=0.000 μB ∫|m|=0.103 μB
SCF iter  18: F=-91421.211402 eV  dr2=1.25e-9  M=0.000 μB ∫|m|=0.000 μB
SCF converged after 18 iterations
Magnetization: 0.0000 μB (218.0000 up, 218.0000 down)
Absolute magnetization: 0.0001 μB (∫|ρ↑−ρ↓|, with the PAW one-centre terms)
E sigma→0 (E₀):  -91421.211402 eV

Our DFT code, spin-polarised r²SCAN, polymorph S6, seeded moments: opposed 1 (some lines and columns)
Crystal: 50 atoms, lattice volume = 634.146 Å³
Starting moments: Σ|m| = 50 μB on 50 of 50 sites
SCF iter   1: F=-91335.758574 eV  dr2=1.40e2  M=0.000 μB ∫|m|=7.771 μB
SCF iter   2: F=-91407.520721 eV  dr2=3.12e1  M=0.000 μB ∫|m|=5.676 μB
SCF iter  10: F=-91421.210941 eV  dr2=7.28e-5  M=0.000 μB ∫|m|=0.116 μB
SCF iter  19: F=-91421.211402 eV  dr2=5.86e-11  M=0.000 μB ∫|m|=0.000 μB
SCF converged after 19 iterations
Magnetization: 0.0000 μB (218.0000 up, 218.0000 down)
Absolute magnetization: 0.0000 μB (∫|ρ↑−ρ↓|, with the PAW one-centre terms)
E sigma→0 (E₀):  -91421.211402 eV

Our DFT code, spin-polarised r²SCAN, polymorph S6, seeded moments: opposed 2 (some lines and columns)
Crystal: 50 atoms, lattice volume = 634.146 Å³
Starting moments: Σ|m| = 50 μB on 50 of 50 sites
SCF iter   1: F=-91335.557297 eV  dr2=1.40e2  M=0.000 μB ∫|m|=7.678 μB
SCF iter   2: F=-91407.564813 eV  dr2=3.12e1  M=0.000 μB ∫|m|=5.544 μB
SCF iter  10: F=-91421.210934 eV  dr2=7.70e-5  M=0.000 μB ∫|m|=0.114 μB
SCF iter  19: F=-91421.211402 eV  dr2=6.40e-11  M=0.000 μB ∫|m|=0.000 μB
SCF converged after 19 iterations
Magnetization: 0.0000 μB (218.0000 up, 218.0000 down)
Absolute magnetization: 0.0001 μB (∫|ρ↑−ρ↓|, with the PAW one-centre terms)
E sigma→0 (E₀):  -91421.211402 eV

Our DFT code, spin-polarised r²SCAN, polymorph S7, seeded moments: parallel (some lines and columns)
Crystal: 50 atoms, lattice volume = 627.498 Å³
Starting moments: Σ|m| = 50 μB on 50 of 50 sites
SCF iter   1: F=-91340.286843 eV  dr2=1.34e2  M=0.000 μB ∫|m|=7.051 μB
SCF iter   2: F=-91408.592361 eV  dr2=3.01e1  M=0.000 μB ∫|m|=4.935 μB
SCF iter  10: F=-91421.130328 eV  dr2=5.83e-5  M=0.000 μB ∫|m|=0.114 μB
SCF iter  19: F=-91421.130737 eV  dr2=1.19e-10  M=0.000 μB ∫|m|=0.000 μB
SCF converged after 19 iterations
Magnetization: 0.0000 μB (218.0000 up, 218.0000 down)
Absolute magnetization: 0.0000 μB (∫|ρ↑−ρ↓|, with the PAW one-centre terms)
E sigma→0 (E₀):  -91421.130737 eV

Our DFT code, spin-polarised r²SCAN, polymorph S7, seeded moments: opposed 1 (some lines and columns)
Crystal: 50 atoms, lattice volume = 627.498 Å³
Starting moments: Σ|m| = 50 μB on 50 of 50 sites
SCF iter   1: F=-91337.546061 eV  dr2=1.36e2  M=0.000 μB ∫|m|=7.848 μB
SCF iter   2: F=-91408.124144 eV  dr2=3.00e1  M=0.000 μB ∫|m|=5.745 μB
SCF iter  11: F=-91421.130670 eV  dr2=4.37e-5  M=0.000 μB ∫|m|=0.022 μB
SCF iter  20: F=-91421.130737 eV  dr2=2.47e-11  M=0.000 μB ∫|m|=0.000 μB
SCF converged after 20 iterations
Magnetization: 0.0000 μB (218.0000 up, 218.0000 down)
Absolute magnetization: 0.0000 μB (∫|ρ↑−ρ↓|, with the PAW one-centre terms)
E sigma→0 (E₀):  -91421.130737 eV

Our DFT code, spin-polarised r²SCAN, polymorph S7, seeded moments: opposed 2 (some lines and columns)
Crystal: 50 atoms, lattice volume = 627.498 Å³
Starting moments: Σ|m| = 50 μB on 50 of 50 sites
SCF iter   1: F=-91337.675017 eV  dr2=1.36e2  M=0.000 μB ∫|m|=7.595 μB
SCF iter   2: F=-91408.198571 eV  dr2=3.00e1  M=0.000 μB ∫|m|=5.530 μB
SCF iter  11: F=-91421.130667 eV  dr2=4.24e-5  M=0.000 μB ∫|m|=0.023 μB
SCF iter  20: F=-91421.130737 eV  dr2=3.06e-11  M=0.000 μB ∫|m|=0.000 μB
SCF converged after 20 iterations
Magnetization: 0.0000 μB (218.0000 up, 218.0000 down)
Absolute magnetization: 0.0000 μB (∫|ρ↑−ρ↓|, with the PAW one-centre terms)
E sigma→0 (E₀):  -91421.130737 eV

Our DFT code, spin-polarised r²SCAN, polymorph S8, seeded moments: parallel (some lines and columns)
Crystal: 50 atoms, lattice volume = 626.494 Å³
Starting moments: Σ|m| = 50 μB on 50 of 50 sites
SCF iter   1: F=-91340.888655 eV  dr2=1.34e2  M=0.000 μB ∫|m|=7.056 μB
SCF iter   2: F=-91408.663911 eV  dr2=3.00e1  M=0.000 μB ∫|m|=4.939 μB
SCF iter  10: F=-91421.100583 eV  dr2=5.63e-5  M=0.000 μB ∫|m|=0.111 μB
SCF iter  18: F=-91421.100971 eV  dr2=1.33e-9  M=0.000 μB ∫|m|=0.000 μB
SCF converged after 18 iterations
Magnetization: 0.0000 μB (218.0000 up, 218.0000 down)
Absolute magnetization: 0.0001 μB (∫|ρ↑−ρ↓|, with the PAW one-centre terms)
E sigma→0 (E₀):  -91421.100971 eV

Our DFT code, spin-polarised r²SCAN, polymorph S8, seeded moments: opposed 1 (some lines and columns)
Crystal: 50 atoms, lattice volume = 626.494 Å³
Starting moments: Σ|m| = 50 μB on 50 of 50 sites
SCF iter   1: F=-91338.149879 eV  dr2=1.35e2  M=0.000 μB ∫|m|=7.839 μB
SCF iter   2: F=-91408.195547 eV  dr2=2.98e1  M=0.000 μB ∫|m|=5.741 μB
SCF iter  10: F=-91421.100409 eV  dr2=8.16e-5  M=0.000 μB ∫|m|=0.126 μB
SCF iter  19: F=-91421.100971 eV  dr2=7.11e-11  M=0.000 μB ∫|m|=0.000 μB
SCF converged after 19 iterations
Magnetization: 0.0000 μB (218.0000 up, 218.0000 down)
Absolute magnetization: 0.0001 μB (∫|ρ↑−ρ↓|, with the PAW one-centre terms)
E sigma→0 (E₀):  -91421.100971 eV

Our DFT code, spin-polarised r²SCAN, polymorph S8, seeded moments: opposed 2 (some lines and columns)
Crystal: 50 atoms, lattice volume = 626.494 Å³
Starting moments: Σ|m| = 50 μB on 50 of 50 sites
SCF iter   1: F=-91338.346082 eV  dr2=1.35e2  M=0.000 μB ∫|m|=7.706 μB
SCF iter   2: F=-91408.249632 eV  dr2=2.98e1  M=0.000 μB ∫|m|=5.602 μB
SCF iter  10: F=-91421.100473 eV  dr2=9.89e-5  M=0.000 μB ∫|m|=0.114 μB
SCF iter  19: F=-91421.100971 eV  dr2=8.26e-11  M=0.000 μB ∫|m|=0.000 μB
SCF converged after 19 iterations
Magnetization: 0.0000 μB (218.0000 up, 218.0000 down)
Absolute magnetization: 0.0001 μB (∫|ρ↑−ρ↓|, with the PAW one-centre terms)
E sigma→0 (E₀):  -91421.100971 eV
